# Thermoelectric transport: K8MnZn2Co2Cu2PtF24, polymorph S366

The nominal charges in K8MnZn2Co2Cu2PtF24 are K +1, Mn +2, Zn +2, Co +2, Cu +2, Pt +2 and F -1.

Seebeck coefficient from the bands alone at 300 K, by net doping, for S343 with a gap of 1.58 eV, in μV/K (VASP, r²SCAN+U without spin–orbit coupling; BoltzTraP2; ± is the largest change with a tenth of the k-points left out)
| State | Carriers | 10¹⁸ per cm³ | 10¹⁹ | 10²⁰ | 10¹⁹, with the rate following the density of states |
| --- | --- | --- | --- | --- | --- |
| S343 | holes (too heavy for band transport) | +662 | +463 ± 1 | +263 | +493 |
| S343 | electrons (too heavy for band transport) | −665 | −466 ± 1 | −267 | −454 |

Spins
U − J is 2.1 eV on Mn d, as fixed by matching HSE06's moment in this compound; 2.8 eV on Co d, as fixed by matching HSE06's moment in this compound; 3.3 eV on Cu d, as fixed by matching HSE06's moment in this compound. The moments were started parallel, which needn't be the lowest order, and the cell ended with 13.0 μB. That state is kept at every temperature. That parts the two spins' edges by 760 meV for holes and 467 meV for electrons. Once heat disorders the moments both spins would count alike, which can double a band's effective density of states and add up to (k/e) ln 2 to the size of its Seebeck coefficient.

No power factor or zT
Neither is given for holes and electrons, since their scattering wasn't calculated.
